# Core levels in the ground state: GeRh8Au3, polymorph F2-3

GeRh8Au3 is treated as an alloy, with no charges.

A core electron's binding energy has two parts: the depth of its level in the ground state, and the energy that the other electrons gain as they screen the hole. Only the first is calculated here. The second differs between sites and between crystals, by as much or more, so these aren't the shifts that a spectrum would show. The levels are from r²SCAN, at a cutoff of 500 eV, on the structure that r²SCAN+rVV10 relaxed, and are repeated in LAK, a meta-GGA of another design, for an error bar.

No hole is made. The ground state of this crystal's supercell of 192 atoms didn't settle.

Polymorph F2-3 has the space group Pm and 48 atoms in its cell. Taken as metals: GeRh8Au3, Rh, GeRh2, Au. Within 0.1 Å F2-3 has the symmetry P4mm, so small splittings between sites which that makes alike may be left over from the relaxation.

For reference, Rh, GeRh2 and Au are relaxed in the same way and put through the same calculation. They made up the lowest mixture of competing phases at 0 K in the learned potential of the structure search. DFT may favour another mixture, so a sample that split could hold other phases, with other spectra.

## GeRh8Au3, polymorph F2-3

Within 0.02 Å its space group is Pm, and its cell of 48 atoms has these vectors in Å, which fix x, y and z: a₁ = (3.8455, 0.0000, 0.0000); a₂ = (0.0000, 3.8456, 0.0000); a₃ = (-0.0468, -0.0072, 47.3078). Each atom's number in VASP's tables for this cell (a supercell has its own), its site and its fractional coordinates are:

```
  1 Ge1   0.83922 0.17512 0.23570
  2 Ge2   0.84089 0.17534 0.31006
  3 Ge3   0.85079 0.17675 0.86229
  4 Ge4   0.34280 0.67571 0.38938
  5 Rh1   0.34325 0.17607 0.42726
  6 Rh2   0.34172 0.17556 0.34933
  7 Rh3   0.84400 0.17627 0.46703
  8 Rh4   0.34016 0.17525 0.27145
  9 Rh5   0.84248 0.17582 0.38814
 10 Rh6   0.84548 0.17666 0.54607
 11 Rh7   0.34762 0.17710 0.66469
 12 Rh8   0.84943 0.17719 0.78314
 13 Rh9   0.35074 0.17688 0.89992
 14 Rh10  0.34624 0.17684 0.58570
 15 Rh11  0.84827 0.17716 0.70425
 16 Rh12  0.35004 0.17715 0.82314
 17 Rh13  0.84695 0.17699 0.62522
 18 Rh14  0.34887 0.17719 0.74396
 19 Rh15  0.34471 0.17648 0.50648
 20 Rh16  0.34099 0.67539 0.31055
 21 Rh17  0.84333 0.67607 0.42726
 22 Rh18  0.34048 0.67518 0.22875
 23 Rh19  0.84172 0.67561 0.34933
 24 Rh20  0.34405 0.67629 0.46763
 25 Rh21  0.84045 0.67522 0.27145
 26 Rh22  0.34547 0.67666 0.54608
 27 Rh23  0.84763 0.67709 0.66469
 28 Rh24  0.34941 0.67719 0.78308
 29 Rh25  0.85082 0.67678 0.89992
 30 Rh26  0.84622 0.67684 0.58570
 31 Rh27  0.34827 0.67716 0.70441
 32 Rh28  0.84991 0.67715 0.82314
 33 Rh29  0.34695 0.67699 0.62516
 34 Rh30  0.84887 0.67719 0.74396
 35 Rh31  0.35047 0.67697 0.86207
 36 Rh32  0.84473 0.67647 0.50648
 37 Au1   0.34720 0.67471 0.04102
 38 Au2   0.84374 0.67426 0.08851
 39 Au3   0.34027 0.17478 0.18466
 40 Au4   0.34090 0.67434 0.13796
 41 Au5   0.85046 0.67560 0.99251
 42 Au6   0.85136 0.17656 0.94432
 43 Au7   0.84724 0.17471 0.03993
 44 Au8   0.84030 0.67473 0.18465
 45 Au9   0.34357 0.17428 0.08850
 46 Au10  0.84090 0.17430 0.13541
 47 Au11  0.35037 0.17562 0.99251
 48 Au12  0.35137 0.67657 0.94460
```

| Site | Atoms in the cell | Neighbours (within 1.2 times either atom's nearest, as they are or scaled by covalent radii, with no atom but hydrogen between; a cation among anions lists only those) |
| --- | --- | --- |
| Ge1 | 1 | 8 Rh at 2.56–2.74 Å; 4 Au at 3.08–3.09 Å |
| Ge2 | 1 | 12 Rh at 2.65–2.72 Å |
| Ge3 | 1 | 12 Rh at 2.62–2.72 Å |
| Ge4 | 1 | 12 Rh at 2.63–2.72 Å |
| Rh1 | 1 | 2 Ge at 2.63 Å; 10 Rh at 2.67–2.72 Å |
| Rh2 | 1 | 8 Rh at 2.66–2.72 Å; 4 Ge at 2.67–2.70 Å |
| Rh3 | 1 | 12 Rh at 2.68–2.72 Å |
| Rh4 | 1 | 4 Ge at 2.56–2.65 Å; 8 Rh at 2.67–2.79 Å |
| Rh5 | 1 | 8 Rh at 2.66–2.67 Å; 4 Ge at 2.72 Å |
| Rh6 | 1 | 12 Rh at 2.68–2.72 Å |
| Rh7 | 1 | 12 Rh at 2.68–2.72 Å |
| Rh8 | 1 | 12 Rh at 2.67–2.72 Å |
| Rh9 | 1 | 2 Ge at 2.62 Å; 6 Rh at 2.63–2.72 Å; 4 Au at 2.85–2.86 Å |
| Rh10 | 1 | 12 Rh at 2.68–2.72 Å |
| Rh11 | 1 | 12 Rh at 2.68–2.72 Å |
| Rh12 | 1 | 10 Rh at 2.66–2.72 Å; 2 Ge at 2.67 Å |
| Rh13 | 1 | 12 Rh at 2.68–2.72 Å |
| Rh14 | 1 | 12 Rh at 2.67–2.72 Å |
| Rh15 | 1 | 12 Rh at 2.66–2.72 Å |
| Rh16 | 1 | 8 Rh at 2.66–2.67 Å; 4 Ge at 2.72 Å |
| Rh17 | 1 | 2 Ge at 2.63 Å; 10 Rh at 2.67–2.72 Å |
| Rh18 | 1 | 4 Ge at 2.74–2.74 Å; 4 Rh at 2.79 Å; 4 Au at 2.84 Å |
| Rh19 | 1 | 8 Rh at 2.66–2.72 Å; 4 Ge at 2.67–2.70 Å |
| Rh20 | 1 | 12 Rh at 2.66–2.72 Å |
| Rh21 | 1 | 4 Ge at 2.56–2.65 Å; 8 Rh at 2.67–2.79 Å |
| Rh22 | 1 | 12 Rh at 2.68–2.72 Å |
| Rh23 | 1 | 12 Rh at 2.68–2.72 Å |
| Rh24 | 1 | 12 Rh at 2.67–2.72 Å |
| Rh25 | 1 | 2 Ge at 2.62 Å; 6 Rh at 2.63–2.72 Å; 4 Au at 2.85–2.86 Å |
| Rh26 | 1 | 12 Rh at 2.68–2.72 Å |
| Rh27 | 1 | 12 Rh at 2.68–2.72 Å |
| Rh28 | 1 | 10 Rh at 2.66–2.72 Å; 2 Ge at 2.67 Å |
| Rh29 | 1 | 12 Rh at 2.68–2.72 Å |
| Rh30 | 1 | 12 Rh at 2.67–2.72 Å |
| Rh31 | 1 | 8 Rh at 2.63–2.66 Å; 4 Ge at 2.72 Å |
| Rh32 | 1 | 12 Rh at 2.66–2.72 Å |
| Au1 | 1 | 12 Au at 2.72–3.00 Å |
| Au2 | 1 | 12 Au at 2.72–3.04 Å |
| Au3 | 1 | 8 Au at 2.72–3.02 Å; 2 Rh at 2.84 Å; 2 Ge at 3.08–3.09 Å |
| Au4 | 1 | 12 Au at 2.72–3.04 Å |
| Au5 | 1 | 12 Au at 2.72–3.00 Å |
| Au6 | 1 | 8 Au at 2.72–2.99 Å; 4 Rh at 2.85 Å |
| Au7 | 1 | 12 Au at 2.72–3.01 Å |
| Au8 | 1 | 8 Au at 2.72–3.02 Å; 2 Rh at 2.84 Å; 2 Ge at 3.09 Å |
| Au9 | 1 | 12 Au at 2.72–3.03 Å |
| Au10 | 1 | 12 Au at 2.72–3.02 Å |
| Au11 | 1 | 12 Au at 2.72–3.00 Å |
| Au12 | 1 | 8 Au at 2.72–2.98 Å; 4 Rh at 2.86 Å |

The ground state in r²SCAN, on a 9×9×1 mesh, where the Fermi level is at 9.8612 eV. Its core levels, by atom, are:

```
       N       E                     dE             d eps       ncg     rms          rms(c)
DAV:   5    -0.140131107482E+04    0.40931E-05   -0.23992E-05 22950   0.271E-02
   1 F= -.14013111E+04 E0= -.14012173E+04  d E =-.187624E+00

the core state eigenenergies are
   1-  1s -11014.9686  2s  -1380.2954  2p  -1208.5686  3s   -163.7909  3p   -110.1299
       3d    -21.7070
   2-  1s -11014.9685  2s  -1380.2951  2p  -1208.5666  3s   -163.8456  3p   -110.1856
       3d    -21.7662
   3-  1s -11014.9195  2s  -1380.2426  2p  -1208.5139  3s   -163.8053  3p   -110.1453
       3d    -21.7251
   4-  1s -11015.0191  2s  -1380.3431  2p  -1208.6149  3s   -163.8864  3p   -110.2258
       3d    -21.8045
   5-  1s -23125.6561  2s  -3363.8577  2p  -3019.0655  3s   -600.2981  3p   -485.6739
       3d   -302.2665
   6-  1s -23125.5165  2s  -3363.6918  2p  -3018.9006  3s   -600.1420  3p   -485.5176
       3d   -302.1079
   7-  1s -23125.7061  2s  -3363.9191  2p  -3019.1268  3s   -600.3510  3p   -485.7270
       3d   -302.3210
   8-  1s -23125.4680  2s  -3363.6583  2p  -3018.8662  3s   -600.1085  3p   -485.4842
       3d   -302.0753
   9-  1s -23125.5647  2s  -3363.7562  2p  -3018.9638  3s   -600.2117  3p   -485.5874
       3d   -302.1780
  10-  1s -23125.8668  2s  -3364.0843  2p  -3019.2920  3s   -600.5119  3p   -485.8879
       3d   -302.4826
  11-  1s -23125.8355  2s  -3364.0522  2p  -3019.2599  3s   -600.4806  3p   -485.8566
       3d   -302.4512
  12-  1s -23125.8965  2s  -3364.1156  2p  -3019.3232  3s   -600.5417  3p   -485.9178
       3d   -302.5127
  13-  1s -23125.1829  2s  -3363.3354  2p  -3018.5454  3s   -599.7855  3p   -485.1609
       3d   -301.7501
  14-  1s -23125.8326  2s  -3364.0491  2p  -3019.2568  3s   -600.4774  3p   -485.8535
       3d   -302.4480
  15-  1s -23125.7953  2s  -3364.0101  2p  -3019.2178  3s   -600.4407  3p   -485.8167
       3d   -302.4110
  16-  1s -23125.6016  2s  -3363.7993  2p  -3019.0074  3s   -600.2401  3p   -485.6159
       3d   -302.2083
  17-  1s -23125.8373  2s  -3364.0550  2p  -3019.2625  3s   -600.4845  3p   -485.8606
       3d   -302.4550
  18-  1s -23125.8821  2s  -3364.1022  2p  -3019.3097  3s   -600.5300  3p   -485.9061
       3d   -302.5008
  19-  1s -23125.8877  2s  -3364.1081  2p  -3019.3156  3s   -600.5355  3p   -485.9116
       3d   -302.5064
  20-  1s -23125.5796  2s  -3363.7752  2p  -3018.9828  3s   -600.2262  3p   -485.6019
       3d   -302.1931
  21-  1s -23125.6560  2s  -3363.8576  2p  -3019.0655  3s   -600.2981  3p   -485.6739
       3d   -302.2665
  22-  1s -23125.0364  2s  -3363.1568  2p  -3018.3690  3s   -599.5972  3p   -484.9724
       3d   -301.5609
  23-  1s -23125.5164  2s  -3363.6918  2p  -3018.9006  3s   -600.1420  3p   -485.5176
       3d   -302.1079
  24-  1s -23125.8716  2s  -3364.0899  2p  -3019.2975  3s   -600.5174  3p   -485.8934
       3d   -302.4882
  25-  1s -23125.4679  2s  -3363.6583  2p  -3018.8662  3s   -600.1085  3p   -485.4842
       3d   -302.0752
  26-  1s -23125.7837  2s  -3363.9982  2p  -3019.2058  3s   -600.4291  3p   -485.8051
       3d   -302.3993
  27-  1s -23125.8355  2s  -3364.0523  2p  -3019.2599  3s   -600.4806  3p   -485.8566
       3d   -302.4512
  28-  1s -23125.7044  2s  -3363.9168  2p  -3019.1245  3s   -600.3496  3p   -485.7256
       3d   -302.3195
  29-  1s -23125.1828  2s  -3363.3353  2p  -3018.5453  3s   -599.7854  3p   -485.1608
       3d   -301.7500
  30-  1s -23125.8327  2s  -3364.0492  2p  -3019.2569  3s   -600.4775  3p   -485.8535
       3d   -302.4481
  31-  1s -23125.8506  2s  -3364.0674  2p  -3019.2751  3s   -600.4957  3p   -485.8717
       3d   -302.4663
  32-  1s -23125.6015  2s  -3363.7993  2p  -3019.0073  3s   -600.2400  3p   -485.6159
       3d   -302.2082
  33-  1s -23125.8636  2s  -3364.0824  2p  -3019.2899  3s   -600.5109  3p   -485.8870
       3d   -302.4816
  34-  1s -23125.8821  2s  -3364.1022  2p  -3019.3097  3s   -600.5300  3p   -485.9060
       3d   -302.5008
  35-  1s -23125.5268  2s  -3363.7261  2p  -3018.9332  3s   -600.1842  3p   -485.5599
       3d   -302.1506
  36-  1s -23125.8877  2s  -3364.1081  2p  -3019.3156  3s   -600.5355  3p   -485.9116
       3d   -302.5064
  37-  1s -80950.6233  2s -14316.6821  2p -12383.4976  3s  -3390.5887  3p  -2828.2908
       3d  -2229.5394  4s   -739.0473  4p   -553.6189  4d   -330.7293  4f    -82.9743
  38-  1s -80950.5954  2s -14316.6537  2p -12383.4692  3s  -3390.5608  3p  -2828.2629
       3d  -2229.5114  4s   -739.0203  4p   -553.5919  4d   -330.7024  4f    -82.9475
  39-  1s -80950.6454  2s -14316.7116  2p -12383.5271  3s  -3390.6173  3p  -2828.3194
       3d  -2229.5685  4s   -739.0747  4p   -553.6465  4d   -330.7572  4f    -83.0019
  40-  1s -80950.7406  2s -14316.8006  2p -12383.6162  3s  -3390.7048  3p  -2828.4069
       3d  -2229.6560  4s   -739.1593  4p   -553.7305  4d   -330.8406  4f    -83.0849
  41-  1s -80950.5821  2s -14316.6408  2p -12383.4563  3s  -3390.5480  3p  -2828.2501
       3d  -2229.4986  4s   -739.0075  4p   -553.5792  4d   -330.6897  4f    -82.9349
  42-  1s -80950.6865  2s -14316.7591  2p -12383.5744  3s  -3390.6636  3p  -2828.3656
       3d  -2229.6154  4s   -739.1185  4p   -553.6902  4d   -330.8010  4f    -83.0453
  43-  1s -80950.5928  2s -14316.6509  2p -12383.4663  3s  -3390.5583  3p  -2828.2604
       3d  -2229.5089  4s   -739.0184  4p   -553.5901  4d   -330.7006  4f    -82.9459
  44-  1s -80950.6453  2s -14316.7115  2p -12383.5269  3s  -3390.6172  3p  -2828.3193
       3d  -2229.5684  4s   -739.0746  4p   -553.6463  4d   -330.7570  4f    -83.0018
  45-  1s -80950.5954  2s -14316.6537  2p -12383.4692  3s  -3390.5608  3p  -2828.2629
       3d  -2229.5114  4s   -739.0202  4p   -553.5919  4d   -330.7024  4f    -82.9475
  46-  1s -80950.4542  2s -14316.5121  2p -12383.3275  3s  -3390.4213  3p  -2828.1234
       3d  -2229.3715  4s   -738.8845  4p   -553.4566  4d   -330.5674  4f    -82.8132
  47-  1s -80950.5821  2s -14316.6408  2p -12383.4563  3s  -3390.5479  3p  -2828.2500
       3d  -2229.4985  4s   -739.0075  4p   -553.5792  4d   -330.6897  4f    -82.9348
  48-  1s -80950.6443  2s -14316.7173  2p -12383.5327  3s  -3390.6217  3p  -2828.3238
       3d  -2229.5735  4s   -739.0770  4p   -553.6488  4d   -330.7597  4f    -83.0040
```

The ground state in LAK, on a 9×9×1 mesh, where the Fermi level is at 10.2024 eV. Its core levels, by atom, are:

```
       N       E                     dE             d eps       ncg     rms          rms(c)
DAV:   5     0.146098000615E+04    0.13638E-04   -0.15752E-05 22350   0.322E-02
   1 F= 0.14609800E+04 E0= 0.14610733E+04  d E =-.186556E+00

the core state eigenenergies are
   1-  1s -11027.6079  2s  -1386.3928  2p  -1215.4251  3s   -166.5817  3p   -112.5846
       3d    -23.2708
   2-  1s -11027.5846  2s  -1386.3663  2p  -1215.3969  3s   -166.6012  3p   -112.6036
       3d    -23.2885
   3-  1s -11027.5517  2s  -1386.3282  2p  -1215.3588  3s   -166.5713  3p   -112.5731
       3d    -23.2552
   4-  1s -11027.6309  2s  -1386.4087  2p  -1215.4398  3s   -166.6354  3p   -112.6370
       3d    -23.3189
   5-  1s -23145.6138  2s  -3374.5366  2p  -3030.7753  3s   -604.4993  3p   -489.8327
       3d   -306.5026
   6-  1s -23145.4828  2s  -3374.3813  2p  -3030.6204  3s   -604.3496  3p   -489.6828
       3d   -306.3514
   7-  1s -23145.6257  2s  -3374.5565  2p  -3030.7953  3s   -604.5141  3p   -489.8475
       3d   -306.5181
   8-  1s -23145.4893  2s  -3374.4045  2p  -3030.6430  3s   -604.3728  3p   -489.7060
       3d   -306.3752
   9-  1s -23145.5616  2s  -3374.4755  2p  -3030.7137  3s   -604.4511  3p   -489.7843
       3d   -306.4527
  10-  1s -23145.7984  2s  -3374.7334  2p  -3030.9724  3s   -604.6863  3p   -490.0199
       3d   -306.6911
  11-  1s -23145.7615  2s  -3374.6955  2p  -3030.9344  3s   -604.6494  3p   -489.9829
       3d   -306.6540
  12-  1s -23145.8162  2s  -3374.7527  2p  -3030.9916  3s   -604.7047  3p   -490.0382
       3d   -306.7096
  13-  1s -23145.1436  2s  -3374.0164  2p  -3030.2563  3s   -603.9828  3p   -489.3157
       3d   -305.9836
  14-  1s -23145.7563  2s  -3374.6902  2p  -3030.9291  3s   -604.6447  3p   -489.9782
       3d   -306.6492
  15-  1s -23145.7201  2s  -3374.6519  2p  -3030.8909  3s   -604.6069  3p   -489.9404
       3d   -306.6113
  16-  1s -23145.5599  2s  -3374.4777  2p  -3030.7166  3s   -604.4388  3p   -489.7722
       3d   -306.4421
  17-  1s -23145.7658  2s  -3374.7008  2p  -3030.9396  3s   -604.6556  3p   -489.9891
       3d   -306.6601
  18-  1s -23145.8078  2s  -3374.7452  2p  -3030.9840  3s   -604.6992  3p   -490.0327
       3d   -306.7039
  19-  1s -23145.8097  2s  -3374.7478  2p  -3030.9865  3s   -604.7025  3p   -490.0360
       3d   -306.7072
  20-  1s -23145.5961  2s  -3374.5141  2p  -3030.7526  3s   -604.4851  3p   -489.8183
       3d   -306.4872
  21-  1s -23145.6138  2s  -3374.5366  2p  -3030.7753  3s   -604.4993  3p   -489.8326
       3d   -306.5026
  22-  1s -23145.0294  2s  -3373.8733  2p  -3030.1148  3s   -603.8271  3p   -489.1598
       3d   -305.8279
  23-  1s -23145.4828  2s  -3374.3814  2p  -3030.6204  3s   -604.3496  3p   -489.6828
       3d   -306.3514
  24-  1s -23145.7857  2s  -3374.7217  2p  -3030.9605  3s   -604.6759  3p   -490.0094
       3d   -306.6805
  25-  1s -23145.4894  2s  -3374.4045  2p  -3030.6431  3s   -604.3728  3p   -489.7060
       3d   -306.3752
  26-  1s -23145.7018  2s  -3374.6333  2p  -3030.8722  3s   -604.5894  3p   -489.9229
       3d   -306.5937
  27-  1s -23145.7615  2s  -3374.6954  2p  -3030.9344  3s   -604.6494  3p   -489.9829
       3d   -306.6540
  28-  1s -23145.6230  2s  -3374.5526  2p  -3030.7915  3s   -604.5103  3p   -489.8438
       3d   -306.5144
  29-  1s -23145.1439  2s  -3374.0165  2p  -3030.2565  3s   -603.9829  3p   -489.3158
       3d   -305.9837
  30-  1s -23145.7564  2s  -3374.6903  2p  -3030.9292  3s   -604.6447  3p   -489.9782
       3d   -306.6493
  31-  1s -23145.7828  2s  -3374.7168  2p  -3030.9558  3s   -604.6694  3p   -490.0030
       3d   -306.6742
  32-  1s -23145.5601  2s  -3374.4779  2p  -3030.7168  3s   -604.4391  3p   -489.7724
       3d   -306.4423
  33-  1s -23145.7939  2s  -3374.7300  2p  -3030.9688  3s   -604.6838  3p   -490.0174
       3d   -306.6885
  34-  1s -23145.8077  2s  -3374.7452  2p  -3030.9840  3s   -604.6991  3p   -490.0327
       3d   -306.7039
  35-  1s -23145.5390  2s  -3374.4591  2p  -3030.6970  3s   -604.4365  3p   -489.7698
       3d   -306.4382
  36-  1s -23145.8097  2s  -3374.7478  2p  -3030.9865  3s   -604.7025  3p   -490.0360
       3d   -306.7072
  37-  1s -80984.4204  2s -14337.9414  2p -12406.8391  3s  -3399.9627  3p  -2838.2121
       3d  -2240.7831  4s   -743.3803  4p   -557.8942  4d   -335.0485  4f    -86.6533
  38-  1s -80984.3919  2s -14337.9123  2p -12406.8100  3s  -3399.9340  3p  -2838.1834
       3d  -2240.7543  4s   -743.3522  4p   -557.8661  4d   -335.0204  4f    -86.6253
  39-  1s -80984.4046  2s -14337.9324  2p -12406.8301  3s  -3399.9523  3p  -2838.2016
       3d  -2240.7731  4s   -743.3679  4p   -557.8821  4d   -335.0368  4f    -86.6410
  40-  1s -80984.5221  2s -14338.0441  2p -12406.9419  3s  -3400.0630  3p  -2838.3123
       3d  -2240.8838  4s   -743.4766  4p   -557.9901  4d   -335.1441  4f    -86.7482
  41-  1s -80984.3787  2s -14337.8996  2p -12406.7973  3s  -3399.9215  3p  -2838.1709
       3d  -2240.7418  4s   -743.3401  4p   -557.8541  4d   -335.0085  4f    -86.6134
  42-  1s -80984.4553  2s -14337.9907  2p -12406.8882  3s  -3400.0092  3p  -2838.2585
       3d  -2240.8306  4s   -743.4226  4p   -557.9369  4d   -335.0919  4f    -86.6957
  43-  1s -80984.3897  2s -14337.9099  2p -12406.8076  3s  -3399.9322  3p  -2838.1816
       3d  -2240.7524  4s   -743.3512  4p   -557.8653  4d   -335.0196  4f    -86.6247
  44-  1s -80984.4045  2s -14337.9323  2p -12406.8299  3s  -3399.9521  3p  -2838.2015
       3d  -2240.7730  4s   -743.3678  4p   -557.8820  4d   -335.0366  4f    -86.6409
  45-  1s -80984.3919  2s -14337.9123  2p -12406.8100  3s  -3399.9340  3p  -2838.1834
       3d  -2240.7542  4s   -743.3521  4p   -557.8661  4d   -335.0204  4f    -86.6253
  46-  1s -80984.2484  2s -14337.7686  2p -12406.6663  3s  -3399.7922  3p  -2838.0416
       3d  -2240.6121  4s   -743.2136  4p   -557.7279  4d   -334.8825  4f    -86.4880
  47-  1s -80984.3787  2s -14337.8996  2p -12406.7973  3s  -3399.9215  3p  -2838.1709
       3d  -2240.7417  4s   -743.3400  4p   -557.8540  4d   -335.0084  4f    -86.6134
  48-  1s -80984.4235  2s -14337.9603  2p -12406.8579  3s  -3399.9780  3p  -2838.2273
       3d  -2240.7996  4s   -743.3907  4p   -557.9051  4d   -335.0602  4f    -86.6636
```

A level's depth is the Fermi level less its own energy:

| Site | Shell | Depth in r²SCAN (eV) | Depth in LAK (eV) |
| --- | --- | --- | --- |
| Ge1 | 3d | 31.568 | 33.473 |
| Ge2 | 3d | 31.627 | 33.491 |
| Ge3 | 3d | 31.586 | 33.458 |
| Ge4 | 3d | 31.666 | 33.521 |
| Rh1 | 3d | 312.128 | 316.705 |
| Rh2 | 3d | 311.969 | 316.554 |
| Rh3 | 3d | 312.182 | 316.720 |
| Rh4 | 3d | 311.936 | 316.578 |
| Rh5 | 3d | 312.039 | 316.655 |
| Rh6 | 3d | 312.344 | 316.893 |
| Rh7 | 3d | 312.312 | 316.856 |
| Rh8 | 3d | 312.374 | 316.912 |
| Rh9 | 3d | 311.611 | 316.186 |
| Rh10 | 3d | 312.309 | 316.852 |
| Rh11 | 3d | 312.272 | 316.814 |
| Rh12 | 3d | 312.069 | 316.644 |
| Rh13 | 3d | 312.316 | 316.862 |
| Rh14 | 3d | 312.362 | 316.906 |
| Rh15 | 3d | 312.368 | 316.910 |
| Rh16 | 3d | 312.054 | 316.690 |
| Rh17 | 3d | 312.128 | 316.705 |
| Rh18 | 3d | 311.422 | 316.030 |
| Rh19 | 3d | 311.969 | 316.554 |
| Rh20 | 3d | 312.349 | 316.883 |
| Rh21 | 3d | 311.936 | 316.578 |
| Rh22 | 3d | 312.260 | 316.796 |
| Rh23 | 3d | 312.312 | 316.856 |
| Rh24 | 3d | 312.181 | 316.717 |
| Rh25 | 3d | 311.611 | 316.186 |
| Rh26 | 3d | 312.309 | 316.852 |
| Rh27 | 3d | 312.327 | 316.877 |
| Rh28 | 3d | 312.069 | 316.645 |
| Rh29 | 3d | 312.343 | 316.891 |
| Rh30 | 3d | 312.362 | 316.906 |
| Rh31 | 3d | 312.012 | 316.641 |
| Rh32 | 3d | 312.368 | 316.910 |
| Au1 | 4f | 92.835 | 96.856 |
| Au2 | 4f | 92.809 | 96.828 |
| Au3 | 4f | 92.863 | 96.843 |
| Au4 | 4f | 92.946 | 96.951 |
| Au5 | 4f | 92.796 | 96.816 |
| Au6 | 4f | 92.906 | 96.898 |
| Au7 | 4f | 92.807 | 96.827 |
| Au8 | 4f | 92.863 | 96.843 |
| Au9 | 4f | 92.809 | 96.828 |
| Au10 | 4f | 92.674 | 96.690 |
| Au11 | 4f | 92.796 | 96.816 |
| Au12 | 4f | 92.865 | 96.866 |

## Rh, a competing phase

Within 0.02 Å its space group is Fm-3m, and its cell of 1 atom has these vectors in Å, which fix x, y and z: a₁ = (0.0000, 1.8942, 1.8942); a₂ = (1.8942, 0.0000, 1.8942); a₃ = (1.8942, 1.8942, 0.0000). Each atom's number in VASP's tables for this cell (a supercell has its own), its site and its fractional coordinates are:

```
  1 Rh1   0.00000 0.00000 0.00000
```

| Site | Atoms in the cell | Neighbours (within 1.2 times either atom's nearest, as they are or scaled by covalent radii, with no atom but hydrogen between; a cation among anions lists only those) |
| --- | --- | --- |
| Rh1 | 1 | 12 Rh at 2.68 Å |

The ground state in r²SCAN, on a 15×15×15 mesh, where the Fermi level is at 10.8950 eV. Its core levels, by atom, are:

```
       N       E                     dE             d eps       ncg     rms          rms(c)
DAV:   7    -0.232776259239E+02   -0.90909E-08   -0.79926E-08  4216   0.508E-03
   1 F= -.23277626E+02 E0= -.23274541E+02  d E =-.617081E-02

the core state eigenenergies are
   1-  1s -23124.8603  2s  -3363.0857  2p  -3018.2927  3s   -599.5194  3p   -484.8955
       3d   -301.4899
```

The ground state in LAK, on a 15×15×15 mesh, where the Fermi level is at 11.1974 eV. Its core levels, by atom, are:

```
       N       E                     dE             d eps       ncg     rms          rms(c)
DAV:   9     0.229754809528E+02    0.80908E-07   -0.16605E-08  2560   0.211E-03
   1 F= 0.22975481E+02 E0= 0.22978674E+02  d E =-.638683E-02

the core state eigenenergies are
   1-  1s -23144.8296  2s  -3373.7726  2p  -3030.0109  3s   -603.7322  3p   -489.0657
       3d   -305.7366
```

A level's depth is the Fermi level less its own energy:

| Site | Shell | Depth in r²SCAN (eV) | Depth in LAK (eV) |
| --- | --- | --- | --- |
| Rh1 | 3d | 312.385 | 316.934 |

## GeRh2, a competing phase

Within 0.02 Å its space group is Pnma, and its cell of 12 atoms has these vectors in Å, which fix x, y and z: a₁ = (0.0000, -4.0050, 0.0000); a₂ = (-5.4536, 0.0000, 0.0000); a₃ = (0.0000, 0.0000, -7.5775). Each atom's number in VASP's tables for this cell (a supercell has its own), its site and its fractional coordinates are:

```
  1 Ge1   0.25000 0.71247 0.39653
  2 Ge1   0.75000 0.28753 0.60347
  3 Ge1   0.25000 0.21247 0.10347
  4 Ge1   0.75000 0.78753 0.89653
  5 Rh1   0.25000 0.02872 0.79552
  6 Rh1   0.75000 0.97128 0.20448
  7 Rh1   0.25000 0.52872 0.70448
  8 Rh1   0.75000 0.47128 0.29552
  9 Rh2   0.25000 0.16245 0.42988
 10 Rh2   0.75000 0.83755 0.57012
 11 Rh2   0.25000 0.66245 0.07012
 12 Rh2   0.75000 0.33755 0.92988
```

| Site | Atoms in the cell | Neighbours (within 1.2 times either atom's nearest, as they are or scaled by covalent radii, with no atom but hydrogen between; a cation among anions lists only those) |
| --- | --- | --- |
| Ge1 | 4 | 9 Rh at 2.47–2.85 Å |
| Rh1 | 4 | 5 Ge at 2.52–2.85 Å; 8 Rh at 2.81–2.88 Å |
| Rh2 | 4 | 4 Ge at 2.47–2.49 Å; 8 Rh at 2.81–2.88 Å |

The ground state in r²SCAN, on a 8×6×5 mesh, where the Fermi level is at 9.6521 eV. Its core levels, by atom, are:

```
       N       E                     dE             d eps       ncg     rms          rms(c)
DAV:   8    -0.247299741232E+03   -0.23247E-05   -0.83479E-06  8864   0.299E-02
   1 F= -.24729974E+03 E0= -.24727660E+03  d E =-.462746E-01

the core state eigenenergies are
   1-  1s -11014.5212  2s  -1379.9040  2p  -1208.1662  3s   -163.6148  3p   -109.9619
       3d    -21.5750
   2-  1s -11014.5212  2s  -1379.9040  2p  -1208.1662  3s   -163.6148  3p   -109.9619
       3d    -21.5750
   3-  1s -11014.5212  2s  -1379.9040  2p  -1208.1662  3s   -163.6148  3p   -109.9619
       3d    -21.5750
   4-  1s -11014.5212  2s  -1379.9040  2p  -1208.1662  3s   -163.6148  3p   -109.9619
       3d    -21.5750
   5-  1s -23125.5518  2s  -3363.7049  2p  -3018.9150  3s   -600.1498  3p   -485.5253
       3d   -302.1150
   6-  1s -23125.5518  2s  -3363.7049  2p  -3018.9150  3s   -600.1498  3p   -485.5253
       3d   -302.1150
   7-  1s -23125.5518  2s  -3363.7049  2p  -3018.9150  3s   -600.1498  3p   -485.5253
       3d   -302.1150
   8-  1s -23125.5518  2s  -3363.7049  2p  -3018.9150  3s   -600.1498  3p   -485.5253
       3d   -302.1150
   9-  1s -23125.5802  2s  -3363.7519  2p  -3018.9607  3s   -600.2057  3p   -485.5812
       3d   -302.1710
  10-  1s -23125.5802  2s  -3363.7519  2p  -3018.9607  3s   -600.2057  3p   -485.5812
       3d   -302.1710
  11-  1s -23125.5802  2s  -3363.7519  2p  -3018.9607  3s   -600.2057  3p   -485.5812
       3d   -302.1710
  12-  1s -23125.5802  2s  -3363.7519  2p  -3018.9607  3s   -600.2057  3p   -485.5812
       3d   -302.1710
```

The ground state in LAK, on a 8×6×5 mesh, where the Fermi level is at 9.9372 eV. Its core levels, by atom, are:

```
       N       E                     dE             d eps       ncg     rms          rms(c)
DAV:  11     0.227963330385E+03    0.21469E-05   -0.73886E-06  8504   0.136E-02
   1 F= 0.22796333E+03 E0= 0.22798562E+03  d E =-.445831E-01

the core state eigenenergies are
   1-  1s -11027.2625  2s  -1386.0943  2p  -1215.1162  3s   -166.4824  3p   -112.4907
       3d    -23.2008
   2-  1s -11027.2625  2s  -1386.0943  2p  -1215.1162  3s   -166.4824  3p   -112.4907
       3d    -23.2008
   3-  1s -11027.2625  2s  -1386.0943  2p  -1215.1162  3s   -166.4824  3p   -112.4907
       3d    -23.2008
   4-  1s -11027.2625  2s  -1386.0943  2p  -1215.1162  3s   -166.4824  3p   -112.4907
       3d    -23.2008
   5-  1s -23145.5994  2s  -3374.4792  2p  -3030.7193  3s   -604.4384  3p   -489.7714
       3d   -306.4404
   6-  1s -23145.5994  2s  -3374.4792  2p  -3030.7193  3s   -604.4384  3p   -489.7714
       3d   -306.4404
   7-  1s -23145.5994  2s  -3374.4792  2p  -3030.7193  3s   -604.4384  3p   -489.7714
       3d   -306.4404
   8-  1s -23145.5994  2s  -3374.4792  2p  -3030.7193  3s   -604.4384  3p   -489.7714
       3d   -306.4404
   9-  1s -23145.6563  2s  -3374.5576  2p  -3030.7965  3s   -604.5257  3p   -489.8589
       3d   -306.5278
  10-  1s -23145.6563  2s  -3374.5576  2p  -3030.7965  3s   -604.5257  3p   -489.8589
       3d   -306.5278
  11-  1s -23145.6563  2s  -3374.5576  2p  -3030.7965  3s   -604.5257  3p   -489.8589
       3d   -306.5278
  12-  1s -23145.6563  2s  -3374.5576  2p  -3030.7965  3s   -604.5257  3p   -489.8589
       3d   -306.5278
```

A level's depth is the Fermi level less its own energy:

| Site | Shell | Depth in r²SCAN (eV) | Depth in LAK (eV) |
| --- | --- | --- | --- |
| Ge1 | 3d | 31.227 | 33.138 |
| Rh1 | 3d | 311.767 | 316.378 |
| Rh2 | 3d | 311.823 | 316.465 |

## Au, a competing phase

Within 0.02 Å its space group is Fm-3m, and its cell of 1 atom has these vectors in Å, which fix x, y and z: a₁ = (0.0000, 2.0506, 2.0506); a₂ = (2.0506, 0.0000, 2.0506); a₃ = (2.0506, 2.0506, 0.0000). Each atom's number in VASP's tables for this cell (a supercell has its own), its site and its fractional coordinates are:

```
  1 Au1   0.00000 0.00000 0.00000
```

| Site | Atoms in the cell | Neighbours (within 1.2 times either atom's nearest, as they are or scaled by covalent radii, with no atom but hydrogen between; a cation among anions lists only those) |
| --- | --- | --- |
| Au1 | 1 | 12 Au at 2.90 Å |

The ground state in r²SCAN, on a 14×14×14 mesh, where the Fermi level is at 8.4001 eV. Its core levels, by atom, are:

```
       N       E                     dE             d eps       ncg     rms          rms(c)
DAV:   7    -0.498836673713E+02   -0.72588E-07   -0.11569E-08  2491   0.255E-03
   1 F= -.49883667E+02 E0= -.49883067E+02  d E =-.120068E-02

the core state eigenenergies are
   1-  1s -80951.9457  2s -14317.9967  2p -12384.8125  3s  -3391.8987  3p  -2829.6008
       3d  -2230.8497  4s   -740.3499  4p   -554.9206  4d   -332.0299  4f    -84.2736
```

The ground state in LAK, on a 14×14×14 mesh, where the Fermi level is at 8.8691 eV. Its core levels, by atom, are:

```
       N       E                     dE             d eps       ncg     rms          rms(c)
DAV:   7     0.565371076926E+02    0.10744E-06   -0.29799E-07  4301   0.188E-02
   1 F= 0.56537108E+02 E0= 0.56537924E+02  d E =-.163299E-02

the core state eigenenergies are
   1-  1s -80985.6198  2s -14339.1326  2p -12408.0307  3s  -3401.1498  3p  -2839.3991
       3d  -2241.9704  4s   -744.5604  4p   -559.0732  4d   -336.2264  4f    -87.8300
```

A level's depth is the Fermi level less its own energy:

| Site | Shell | Depth in r²SCAN (eV) | Depth in LAK (eV) |
| --- | --- | --- | --- |
| Au1 | 4f | 92.674 | 96.699 |

## Shifts

A shift is a site's depth less the mean of that element's depths in the reference, weighted by atoms.

| Line | Phase | Site | Atoms | Reference | That shell's level, without the hole (eV) |
| --- | --- | --- | --- | --- | --- |
| Ge 3d | F2-3 | Ge1 | 1 | GeRh2 | +0.34 ± 0.01 |
| Ge 3d | F2-3 | Ge2 | 1 | GeRh2 | +0.40 ± 0.05 |
| Ge 3d | F2-3 | Ge3 | 1 | GeRh2 | +0.36 ± 0.04 |
| Ge 3d | F2-3 | Ge4 | 1 | GeRh2 | +0.44 ± 0.06 |
| Ge 3d | GeRh2 | Ge1 | 4 | GeRh2 | the reference |
| Rh 3d | F2-3 | Rh1 | 1 | Rh | -0.26 ± 0.03 |
| Rh 3d | F2-3 | Rh2 | 1 | Rh | -0.42 ± 0.04 |
| Rh 3d | F2-3 | Rh3 | 1 | Rh | -0.20 ± 0.01 |
| Rh 3d | F2-3 | Rh4 | 1 | Rh | -0.45 ± 0.09 |
| Rh 3d | F2-3 | Rh5 | 1 | Rh | -0.35 ± 0.07 |
| Rh 3d | F2-3 | Rh6 | 1 | Rh | -0.04 ± <0.01 |
| Rh 3d | F2-3 | Rh7 | 1 | Rh | -0.07 ± 0.01 |
| Rh 3d | F2-3 | Rh8 | 1 | Rh | -0.01 ± 0.01 |
| Rh 3d | F2-3 | Rh9 | 1 | Rh | -0.77 ± 0.03 |
| Rh 3d | F2-3 | Rh10 | 1 | Rh | -0.08 ± 0.01 |
| Rh 3d | F2-3 | Rh11 | 1 | Rh | -0.11 ± 0.01 |
| Rh 3d | F2-3 | Rh12 | 1 | Rh | -0.32 ± 0.03 |
| Rh 3d | F2-3 | Rh13 | 1 | Rh | -0.07 ± <0.01 |
| Rh 3d | F2-3 | Rh14 | 1 | Rh | -0.02 ± <0.01 |
| Rh 3d | F2-3 | Rh15 | 1 | Rh | -0.02 ± 0.01 |
| Rh 3d | F2-3 | Rh16 | 1 | Rh | -0.33 ± 0.09 |
| Rh 3d | F2-3 | Rh17 | 1 | Rh | -0.26 ± 0.03 |
| Rh 3d | F2-3 | Rh18 | 1 | Rh | -0.96 ± 0.06 |
| Rh 3d | F2-3 | Rh19 | 1 | Rh | -0.42 ± 0.04 |
| Rh 3d | F2-3 | Rh20 | 1 | Rh | -0.04 ± 0.02 |
| Rh 3d | F2-3 | Rh21 | 1 | Rh | -0.45 ± 0.09 |
| Rh 3d | F2-3 | Rh22 | 1 | Rh | -0.12 ± 0.01 |
| Rh 3d | F2-3 | Rh23 | 1 | Rh | -0.07 ± 0.01 |
| Rh 3d | F2-3 | Rh24 | 1 | Rh | -0.20 ± 0.01 |
| Rh 3d | F2-3 | Rh25 | 1 | Rh | -0.77 ± 0.03 |
| Rh 3d | F2-3 | Rh26 | 1 | Rh | -0.08 ± 0.01 |
| Rh 3d | F2-3 | Rh27 | 1 | Rh | -0.06 ± <0.01 |
| Rh 3d | F2-3 | Rh28 | 1 | Rh | -0.32 ± 0.03 |
| Rh 3d | F2-3 | Rh29 | 1 | Rh | -0.04 ± <0.01 |
| Rh 3d | F2-3 | Rh30 | 1 | Rh | -0.02 ± <0.01 |
| Rh 3d | F2-3 | Rh31 | 1 | Rh | -0.37 ± 0.08 |
| Rh 3d | F2-3 | Rh32 | 1 | Rh | -0.02 ± 0.01 |
| Rh 3d | Rh | Rh1 | 1 | Rh | the reference |
| Rh 3d | GeRh2 | Rh1 | 4 | Rh | -0.62 ± 0.06 |
| Rh 3d | GeRh2 | Rh2 | 4 | Rh | -0.56 ± 0.09 |
| Au 4f | F2-3 | Au1 | 1 | Au | +0.16 ± 0.01 |
| Au 4f | F2-3 | Au2 | 1 | Au | +0.13 ± 0.01 |
| Au 4f | F2-3 | Au3 | 1 | Au | +0.19 ± 0.05 |
| Au 4f | F2-3 | Au4 | 1 | Au | +0.27 ± 0.02 |
| Au 4f | F2-3 | Au5 | 1 | Au | +0.12 ± 0.01 |
| Au 4f | F2-3 | Au6 | 1 | Au | +0.23 ± 0.03 |
| Au 4f | F2-3 | Au7 | 1 | Au | +0.13 ± 0.01 |
| Au 4f | F2-3 | Au8 | 1 | Au | +0.19 ± 0.05 |
| Au 4f | F2-3 | Au9 | 1 | Au | +0.13 ± 0.01 |
| Au 4f | F2-3 | Au10 | 1 | Au | +0.00 ± 0.01 |
| Au 4f | F2-3 | Au11 | 1 | Au | +0.12 ± 0.01 |
| Au 4f | F2-3 | Au12 | 1 | Au | +0.19 ± 0.02 |
| Au 4f | Au | Au1 | 1 | Au | the reference |

## Wall times

Each is the whole time from the start to the converged result. Like runs can differ several times over from one machine to another.

```
VASP, r²SCAN, core levels, GeRh8Au3 (F2-3), 48 atoms, 500 eV, 9×9×1 k-points: 118.9 min on 60 virtual CPU cores (AMD EPYC)
VASP, LAK, core levels, GeRh8Au3 (F2-3), 48 atoms, 500 eV, 9×9×1 k-points: 156.2 min on 60 virtual CPU cores (AMD EPYC)
VASP, r²SCAN, core levels, Rh, 1 atoms, 500 eV, 15×15×15 k-points: 0.13 min on 16 virtual CPU cores (AMD EPYC)
VASP, LAK, core levels, Rh, 1 atoms, 500 eV, 15×15×15 k-points: 0.12 min on 16 virtual CPU cores (AMD EPYC)
VASP, r²SCAN, core levels, GeRh2, 12 atoms, 500 eV, 8×6×5 k-points: 1.2 min on 16 virtual CPU cores (AMD EPYC)
VASP, LAK, core levels, GeRh2, 12 atoms, 500 eV, 8×6×5 k-points: 1.6 min on 16 virtual CPU cores (AMD EPYC)
VASP, r²SCAN, core levels, Au, 1 atoms, 500 eV, 14×14×14 k-points: 0.42 min on 16 virtual CPU cores (AMD EPYC)
VASP, LAK, core levels, Au, 1 atoms, 500 eV, 14×14×14 k-points: 0.22 min on 16 virtual CPU cores (AMD EPYC)
```
